# A search for the easiest sulfiding for F1-1: KRbTlP3O9

Its self-consistent runs, the preliminary ones and those for corrections included. Energies and band edges depend on the cutoff and k-points, and different programs and functionals share no zero
| Program | Functional | Cutoff (eV) | Cell | Å³/atom | k-points | Energy (eV) | Pressure (GPa) | Largest force (eV/Å) |
| --- | --- | --- | --- | --- | --- | --- | --- | --- |
| VASP | r2scan+rvv10 (spin) | 500 | K4P4O12 | 15.108 | 8 | −186.92475 |  | 0.0706 |
| VASP | r2scan+rvv10 | 600 | K4P4O12 | 14.535 | 6 | −187.02253 | 0.037 | 0.0201 |
| VASP | r2scan+rvv10 | 600 | K4P4O12 | 14.535 | 28 | −187.02270 | −0.005 | 0.0200 |
| VASP | r2scan+rvv10 (spin) | 500 | Rb4P4O12 | 16.598 | 8 | −217.75120 |  | 0.0317 |
| VASP | r2scan+rvv10 | 600 | Rb4P4O12 | 16.068 | 6 | −217.81595 | 0.047 | 0.0150 |
| VASP | r2scan+rvv10 | 600 | Rb4P4O12 | 16.068 | 25 | −217.81622 | 0.028 | 0.0167 |
| VASP | r2scan+rvv10 (spin) | 500 | Tl8P8O24 | 16.238 | 4 | −710.46755 |  | 0.1203 |
| VASP | r2scan+rvv10 | 600 | Tl8P8O24 | 15.539 | 3 | −710.66073 | 0.056 | 0.0112 |
| VASP | r2scan+rvv10 | 600 | Tl8P8O24 | 15.539 | 9 | −710.66923 | −0.011 | 0.0132 |
| VASP | r2scan+rvv10 | 600 | S1H2 | 650.000 | 1 | −14.82476 | −0.001 | 0.0001 |
| VASP | r2scan+rvv10 | 600 | S1H2 | 650.000 | 1 | −14.82476 | −0.001 | 0.0002 |
| VASP | r2scan+rvv10 | 600 | O1H2 | 650.000 | 1 | −15.06425 | −0.002 | 0.0013 |
| VASP | r2scan+rvv10 | 600 | O1H2 | 650.000 | 1 | −15.06427 | −0.002 | 0.0012 |
| VASP | r2scan+rvv10 (spin) | 500 | Tl2P2S6 | 25.751 | 8 | −174.01696 |  | 0.0453 |
| VASP | r2scan+rvv10 | 600 | Tl2P2S6 | 24.331 | 6 | −174.08461 | −0.023 | 0.0125 |
| VASP | r2scan+rvv10 | 600 | Tl2P2S6 | 24.331 | 24 | −174.09011 | 0.025 | 0.0200 |
